# A search for the first reaction for F1-1: Mg5Zn4O2F14

Its self-consistent runs, the preliminary ones and those for corrections included. Energies and band edges depend on the cutoff and k-points, and different programs and functionals share no zero
| Program | Functional | Cutoff (eV) | Cell | Å³/atom | k-points | Energy (eV) | Pressure (GPa) | Largest force (eV/Å) |
| --- | --- | --- | --- | --- | --- | --- | --- | --- |
| VASP | r2scan+rvv10 (spin) | 500 | Mg2F4 | 10.788 | 20 | −42.61829 |  | 0.0567 |
| VASP | r2scan+rvv10 | 600 | Mg2F4 | 10.663 | 16 | −42.62235 | −0.072 | 0.0026 |
| VASP | r2scan+rvv10 | 600 | Mg2F4 | 10.663 | 63 | −42.62247 | −0.071 | 0.0030 |
| VASP | r2scan+rvv10 (spin) | 500 | Zn2F4 | 11.515 | 15 | −43.90478 |  | 0.0088 |
| VASP | r2scan+rvv10 | 600 | Zn2F4 | 11.451 | 12 | −43.88317 | −0.114 | 0.0015 |
| VASP | r2scan+rvv10 | 600 | Zn2F4 | 11.451 | 42 | −43.88317 | −0.103 | 0.0016 |
| VASP | r2scan+rvv10 (spin) | 500 | Zn2O2 | 11.788 | 21 | −35.15906 |  | 0.0176 |
| VASP | r2scan+rvv10 | 600 | Zn2O2 | 11.757 | 10 | −35.15202 | −0.087 | 0.0009 |
| VASP | r2scan+rvv10 | 600 | Zn2O2 | 11.757 | 48 | −35.15797 | −0.015 | 0.0007 |
| VASP | r2scan+rvv10 | 600 | C1O2 | 650.000 | 1 | −25.19194 | −0.000 | 0.0065 |
| VASP | r2scan+rvv10 | 600 | C1O2 | 650.000 | 1 | −25.19194 | −0.000 | 0.0066 |
| VASP | r2scan+rvv10 (spin) | 500 | C4O8 | 17.268 | 4 | −101.83379 |  | 0.3835 |
| VASP | r2scan+rvv10 | 600 | C4O8 | 13.412 | 4 | −102.13508 | −0.073 | 0.0234 |
| VASP | r2scan+rvv10 | 600 | C4O8 | 13.446 | 4 | −102.13466 | −0.009 | 0.0006 |
| VASP | r2scan+rvv10 | 600 | C4O8 | 13.446 | 15 | −102.13500 | −0.185 | 0.0004 |
| VASP | r2scan+rvv10 (spin) | 500 | C4O8 | 14.733 | 6 | −102.00402 |  | 0.3249 |
| VASP | r2scan+rvv10 | 600 | C4O8 | 13.441 | 4 | −102.13432 | −0.039 | 0.0099 |
| VASP | r2scan+rvv10 | 600 | C4O8 | 13.441 | 15 | −102.13514 | −0.208 | 0.0097 |
| VASP | r2scan+rvv10 (spin) | 500 | C2O4 | 14.759 | 18 | −50.96311 |  | 0.3321 |
| VASP | r2scan+rvv10 | 600 | C2O4 | 13.429 | 15 | −51.01568 | −0.078 | 0.0307 |
| VASP | r2scan+rvv10 | 600 | C2O4 | 13.429 | 60 | −51.01582 | −0.233 | 0.0301 |
| VASP | r2scan+rvv10 (spin) | 500 | Zn2C2O6 | 9.345 | 13 | −87.47356 |  | 0.1089 |
| VASP | r2scan+rvv10 | 600 | Zn2C2O6 | 9.238 | 10 | −87.49467 | 0.017 | 0.0009 |
| VASP | r2scan+rvv10 | 600 | Zn2C2O6 | 9.238 | 32 | −87.49446 | −0.023 | 0.0006 |
| VASP | r2scan+rvv10 (spin) | 500 | Mg2F4 | 10.794 | 15 | −42.63151 |  | 0.0286 |
| VASP | r2scan+rvv10 | 600 | Mg2F4 | 10.663 | 12 | −42.62252 | −0.068 | 0.0003 |
| VASP | r2scan+rvv10 | 600 | Mg2F4 | 10.663 | 42 | −42.62253 | −0.066 | 0.0005 |
| VASP | r2scan+rvv10 (spin) | 500 | Mg2Zn2F8 | 11.004 | 12 | −86.47923 |  | 0.0660 |
| VASP | r2scan+rvv10 | 600 | Mg2Zn2F8 | 10.881 | 12 | −86.44338 | −0.093 | 0.0023 |
| VASP | r2scan+rvv10 | 600 | Mg2Zn2F8 | 10.881 | 39 | −86.44448 | −0.053 | 0.0039 |
